# A search for the full decomposition for F1-1: TaTi4NbVPS16Cl4

Its self-consistent runs, the preliminary ones and those for corrections included. Energies and band edges depend on the cutoff and k-points, and different programs and functionals share no zero
| Program | Functional | Cutoff (eV) | Cell | Å³/atom | k-points | Energy (eV) | Pressure (GPa) | Largest force (eV/Å) |
| --- | --- | --- | --- | --- | --- | --- | --- | --- |
| VASP | r2scan+rvv10 (spin) | 500 | Ti2Cl8 | 28.034 | 9 | −94.36588 |  | 0.0853 |
| VASP | r2scan+rvv10 | 600 | Ti2Cl8 | 24.655 | 7 | −94.53747 | 0.004 | 0.0139 |
| VASP | r2scan+rvv10 | 600 | Ti2Cl8 | 24.455 | 8 | −94.53882 | 0.025 | 0.0058 |
| VASP | r2scan+rvv10 | 600 | Ti2Cl8 | 24.455 | 32 | −94.53920 | 0.145 | 0.0052 |
| VASP | r2scan+rvv10 (spin) | 500 | Ti3S6 | 21.595 | 6 | −105.08951 |  | 0.1158 |
| VASP | r2scan+rvv10 | 600 | Ti3S6 | 19.352 | 6 | −105.31166 | 0.054 | 0.0377 |
| VASP | r2scan+rvv10 | 600 | Ti3S6 | 19.280 | 7 | −105.28867 | −0.026 | 0.0031 |
| VASP | r2scan+rvv10 | 600 | Ti3S6 | 19.280 | 28 | −105.34750 | −0.013 | 0.0117 |
| VASP | r2scan+rvv10 (spin) | 500 | Ti6S12 | 19.280 | 17 | −210.60104 |  | 0.0158 |
| VASP | r2scan+rvv10 | 500 | Ti3S6 | 19.280 | 18 | −105.29979 |  | 0.0161 |
| VASP | r2scan+rvv10 | 500 | Ti3S6 | 19.280 | 16 | −105.27755 |  | 0.0159 |
| VASP | r2scan+rvv10 | 600 | Ti3S6 | 19.280 | 19 | −105.35066 | −0.008 | 0.0126 |
| VASP | r2scan+rvv10 (spin) | 500 | Nb2S4Cl4 | 23.502 | 10 | −118.75884 |  | 0.1110 |
| VASP | r2scan+rvv10 | 600 | Nb2S4Cl4 | 21.607 | 8 | −118.87833 | 0.073 | 0.0155 |
| VASP | r2scan+rvv10 | 600 | Nb2S4Cl4 | 21.639 | 9 | −118.87896 | 0.003 | 0.0044 |
| VASP | r2scan+rvv10 | 600 | Nb2S4Cl4 | 21.639 | 33 | −118.87903 | 0.102 | 0.0054 |
| VASP | r2scan+rvv10 (spin) | 500 | Nb2V2S10 | 20.405 | 8 | −175.91942 |  | 0.2350 |
| VASP | r2scan+rvv10 (spin) | 600 | Nb2V2S10 | 18.884 | 13 | −176.15457 | −0.007 | 0.0128 |
| VASP | r2scan+rvv10 (spin) | 600 | Nb2V2S10 | 18.889 | 15 | −176.15540 | −0.040 | 0.0085 |
| VASP | r2scan+rvv10 | 500 | Nb2V2S10 | 18.889 | 33 | −175.39947 |  | 1.0681 |
| VASP | r2scan+rvv10 (spin) | 500 | Nb2V2S10 | 18.889 | 33 | −176.08992 |  | 0.0201 |
| VASP | r2scan+rvv10 (spin) | 500 | Nb2V2S10 | 18.889 | 33 | −175.79476 |  | 0.5242 |
| VASP | r2scan+rvv10 (spin) | 500 | Nb4V4S20 | 18.889 | 18 | −352.17067 |  | 0.0441 |
| VASP | r2scan+rvv10 (spin) | 500 | Nb2V2S10 | 18.889 | 36 | −176.08572 |  | 0.0324 |
| VASP | r2scan+rvv10 (spin) | 500 | Nb4V4S20 | 18.889 | 26 | −351.84801 |  | 0.2507 |
| VASP | r2scan+rvv10 (spin) | 500 | Nb2V2S10 | 18.889 | 35 | −176.08555 |  | 0.0503 |
| VASP | r2scan+rvv10 (spin) | 600 | Nb2V2S10 | 18.889 | 59 | −176.15480 | 0.076 | 0.0298 |
| VASP | r2scan+rvv10 (spin) | 500 | Nb2V2S10 | 20.405 | 28 | −175.94203 |  | 0.1855 |
| VASP | r2scan+rvv10 (spin) | 500 | Nb2V2S10 | 20.405 | 28 | −175.63073 |  | 0.4556 |
| VASP | r2scan+rvv10 (spin) | 500 | Nb4V4S20 | 20.405 | 18 | −351.88545 |  | 0.1936 |
| VASP | r2scan+rvv10 (spin) | 500 | Nb2V2S10 | 20.405 | 33 | −175.94177 |  | 0.1840 |
| VASP | r2scan+rvv10 (spin) | 600 | Nb4V4S20 | 18.891 | 8 | −352.28201 | −0.032 | 0.0082 |
| VASP | r2scan+rvv10 (spin) | 600 | Nb4V4S20 | 18.885 | 8 | −352.31243 | −0.002 | 0.0148 |
| VASP | r2scan+rvv10 (spin) | 500 | V2P2S6 | 20.346 | 10 | −103.62378 |  | 0.2263 |
| VASP | r2scan+rvv10 (spin) | 600 | V2P2S6 | 19.805 | 10 | −103.69719 | 0.000 | 0.0061 |
| VASP | r2scan+rvv10 (spin) | 600 | V2P2S6 | 19.805 | 44 | −103.69806 | 0.100 | 0.0073 |
| VASP | r2scan+rvv10 | 500 | V2P2S6 | 19.805 | 17 | −101.45623 |  | 0.7284 |
| VASP | r2scan+rvv10 (spin) | 500 | V2P2S6 | 19.805 | 17 | −103.65686 |  | 0.0087 |
| VASP | r2scan+rvv10 (spin) | 500 | V2P2S6 | 19.805 | 17 | −104.18101 |  | 0.1126 |
| VASP | r2scan+rvv10 (spin) | 500 | V4P4S12 | 19.805 | 14 | −207.72068 |  | 0.5728 |
| VASP | r2scan+rvv10 (spin) | 500 | V2P2S6 | 19.805 | 24 | −103.65678 |  | 0.0090 |
| VASP | r2scan+rvv10 (spin) | 500 | V4P4S12 | 19.805 | 12 | −208.36207 |  | 0.1110 |
| VASP | r2scan+rvv10 (spin) | 500 | V2P2S6 | 19.805 | 22 | −103.65697 |  | 0.0096 |
| VASP | r2scan+rvv10 (spin) | 500 | V4P4S12 | 19.805 | 14 | −208.04092 |  | 0.5466 |
| VASP | r2scan+rvv10 (spin) | 500 | V4P4S12 | 19.805 | 14 | −208.03536 |  | 0.5496 |
| VASP | r2scan+rvv10 (spin) | 600 | V2P2S6 | 19.264 | 10 | −104.25481 | −0.041 | 0.0178 |
| VASP | r2scan+rvv10 (spin) | 600 | V2P2S6 | 19.264 | 33 | −104.25975 | 0.074 | 0.0176 |
| VASP | r2scan+rvv10 (spin) | 500 | Ta2V1S6 | 22.249 | 9 | −174.69123 |  | 0.1592 |
| VASP | r2scan+rvv10 (spin) | 600 | Ta2V1S6 | 19.969 | 20 | −174.85514 | 0.009 | 0.0176 |
| VASP | r2scan+rvv10 (spin) | 600 | Ta2V1S6 | 19.936 | 20 | −174.85519 | 0.003 | 0.0058 |
| VASP | r2scan+rvv10 | 500 | Ta2V1S6 | 19.936 | 50 | −174.31812 |  | 0.5419 |
| VASP | r2scan+rvv10 (spin) | 500 | Ta2V1S6 | 19.936 | 50 | −174.81921 |  | 0.0249 |
| VASP | r2scan+rvv10 (spin) | 500 | Ta4V2S12 | 19.936 | 42 | −349.77271 |  | 0.2941 |
| VASP | r2scan+rvv10 (spin) | 500 | Ta2V1S6 | 19.936 | 51 | −174.81839 |  | 0.0118 |
| VASP | r2scan+rvv10 (spin) | 600 | Ta4V2S12 | 20.052 | 19 | −349.87633 | 0.020 | 0.0161 |
| VASP | r2scan+rvv10 (spin) | 600 | Ta4V2S12 | 20.052 | 76 | −349.87175 | 0.092 | 0.0245 |
| VASP | r2scan+rvv10 (spin) | 500 | Ta2V1S6 | 22.249 | 40 | −174.67750 |  | 0.0907 |
| VASP | r2scan+rvv10 (spin) | 500 | Ta4V2S12 | 22.249 | 32 | −349.52177 |  | 0.1508 |
| VASP | r2scan+rvv10 (spin) | 500 | Ta2V1S6 | 22.249 | 40 | −174.67649 |  | 0.1033 |
| VASP | r2scan+rvv10 (spin) | 500 | Ti4Cl16 | 32.491 | 6 | −188.58104 |  | 0.0439 |
| VASP | r2scan+rvv10 | 600 | Ti4Cl16 | 28.611 | 4 | −188.85049 | −0.005 | 0.0056 |
| VASP | r2scan+rvv10 | 600 | Ti4Cl16 | 28.611 | 15 | −188.84979 | 0.090 | 0.0081 |
| VASP | r2scan+rvv10 (spin) | 500 | Ti2Cl2 | 20.379 | 14 | −46.99077 |  | 0.1683 |
| VASP | r2scan+rvv10 | 600 | Ti2Cl2 | 18.737 | 16 | −47.06951 | 0.111 | 0.0194 |
| VASP | r2scan+rvv10 | 600 | Ti2Cl2 | 18.746 | 16 | −47.06955 | 0.011 | 0.0007 |
| VASP | r2scan+rvv10 (spin) | 500 | Ti2Cl2 | 18.746 | 21 | −47.03429 |  | 0.0061 |
| VASP | r2scan+rvv10 | 500 | Ti2Cl2 | 18.746 | 21 | −47.03429 |  | 0.0095 |
| VASP | r2scan+rvv10 (spin) | 500 | Ti2Cl2 | 18.746 | 21 | −47.03429 |  | 0.0103 |
| VASP | r2scan+rvv10 (spin) | 500 | Ti4Cl4 | 18.746 | 20 | −94.06761 |  | 0.0082 |
| VASP | r2scan+rvv10 | 500 | Ti2Cl2 | 18.746 | 35 | −47.03376 |  | 0.0077 |
| VASP | r2scan+rvv10 | 600 | Ti2Cl2 | 18.746 | 198 | −47.06970 | 0.152 | 0.0032 |
| VASP | r2scan+rvv10 (spin) | 500 | Ti1Cl2 | 19.969 | 17 | −31.55446 |  | 0.1467 |
| VASP | r2scan+rvv10 (spin) | 600 | Ti1Cl2 | 19.756 | 28 | −31.59227 | 0.040 | 0.0018 |
| VASP | r2scan+rvv10 (spin) | 600 | Ti1Cl2 | 22.365 | 28 | −31.86469 | −0.012 | 0.0013 |
| VASP | r2scan+rvv10 (spin) | 600 | Ti1Cl2 | 22.328 | 17 | −31.86455 | 0.002 | 0.0001 |
| VASP | r2scan+rvv10 (spin) | 600 | Ti1Cl2 | 22.328 | 50 | −31.86473 | 0.147 | 0.0001 |
| VASP | r2scan+rvv10 | 500 | Ti1Cl2 | 22.328 | 24 | −31.17977 |  | 0.0039 |
| VASP | r2scan+rvv10 (spin) | 500 | Ti1Cl2 | 22.328 | 24 | −31.84676 |  | 0.0066 |
| VASP | r2scan+rvv10 (spin) | 500 | Ti2Cl4 | 22.328 | 25 | −63.81668 |  | 0.0886 |
| VASP | r2scan+rvv10 (spin) | 500 | Ti2Cl4 | 22.328 | 14 | −63.69308 |  | 0.0071 |
| VASP | r2scan+rvv10 (spin) | 500 | Ti2Cl4 | 22.328 | 28 | −63.81626 |  | 0.0892 |
| VASP | r2scan+rvv10 (spin) | 500 | Ti4Cl8 | 22.328 | 13 | −127.63334 |  | 0.0889 |
| VASP | r2scan+rvv10 (spin) | 600 | Ti4Cl8 | 21.682 | 9 | −127.75852 | 0.026 | 0.0058 |
| VASP | r2scan+rvv10 (spin) | 500 | Ti1Cl2 | 19.969 | 31 | −31.62407 |  | 0.0108 |
| VASP | r2scan+rvv10 (spin) | 500 | Ti2Cl4 | 19.969 | 46 | −63.41534 |  | 0.0578 |
| VASP | r2scan+rvv10 (spin) | 500 | Ti1Cl2 | 19.969 | 35 | −31.62868 |  | 0.0127 |
| VASP | r2scan+rvv10 (spin) | 500 | Ta4Nb6 | 18.200 | 13 | −358.33100 |  | 0.1166 |
| VASP | r2scan+rvv10 | 600 | Ta4Nb6 | 17.813 | 18 | −358.65552 | 0.057 | 0.0107 |
| VASP | r2scan+rvv10 (spin) | 500 | Ta4Nb6 | 17.813 | 44 | −358.34426 |  | 0.1202 |
| VASP | r2scan+rvv10 | 500 | Ta4Nb6 | 17.813 | 44 | −358.34426 |  | 0.1208 |
| VASP | r2scan+rvv10 | 600 | Ta4Nb6 | 17.813 | 80 | −358.48276 | 0.920 | 0.0876 |
| VASP | r2scan+rvv10 | 600 | Ta4Nb6 | 17.905 | 80 | −358.49846 | −0.092 | 0.0076 |
| VASP | r2scan+rvv10 (spin) | 500 | Nb1Ta2 | 18.214 | 19 | −127.36848 |  | 0.0071 |
| VASP | r2scan+rvv10 | 600 | Nb1Ta2 | 17.855 | 27 | −127.37580 | −0.091 | 0.0052 |
| VASP | r2scan+rvv10 (spin) | 500 | Nb1Ta2 | 17.855 | 64 | −127.34321 |  | 0.0621 |
| VASP | r2scan+rvv10 | 500 | Nb1Ta2 | 17.855 | 64 | −127.34321 |  | 0.0618 |
| VASP | r2scan+rvv10 | 600 | Nb1Ta2 | 17.855 | 255 | −127.37674 | 0.385 | 0.1069 |
| VASP | r2scan+rvv10 | 600 | Nb1Ta2 | 17.896 | 255 | −127.38081 | −0.070 | 0.0041 |
| VASP | r2scan+rvv10 (spin) | 500 | Ti4V4P4 | 13.485 | 12 | −172.54316 |  | 0.1274 |
| VASP | r2scan+rvv10 | 600 | Ti4V4P4 | 13.365 | 18 | −172.69435 | 0.180 | 0.0138 |
| VASP | r2scan+rvv10 (spin) | 500 | Ti4V4P4 | 13.365 | 40 | −172.60740 |  | 0.0161 |
| VASP | r2scan+rvv10 | 500 | Ti4V4P4 | 13.365 | 40 | −172.60740 |  | 0.0148 |
| VASP | r2scan+rvv10 | 600 | Ti4V4P4 | 13.365 | 65 | −172.73252 | 0.141 | 0.0235 |
| VASP | r2scan+rvv10 (spin) | 500 | Ti2Cl2 | 20.429 | 14 | −46.98738 |  | 0.1513 |
| VASP | r2scan+rvv10 | 600 | Ti2Cl2 | 18.784 | 16 | −47.07095 | −0.004 | 0.0042 |
| VASP | r2scan+rvv10 | 600 | Ti2Cl2 | 18.741 | 16 | −47.07096 | 0.029 | 0.0010 |
| VASP | r2scan+rvv10 (spin) | 500 | Ti2Cl2 | 18.741 | 21 | −47.03578 |  | 0.0038 |
| VASP | r2scan+rvv10 | 500 | Ti2Cl2 | 18.741 | 21 | −47.03578 |  | 0.0061 |
| VASP | r2scan+rvv10 (spin) | 500 | Ti2Cl2 | 18.741 | 21 | −47.03578 |  | 0.0080 |
| VASP | r2scan+rvv10 (spin) | 500 | Ti4Cl4 | 18.741 | 20 | −94.07071 |  | 0.0047 |
| VASP | r2scan+rvv10 | 500 | Ti2Cl2 | 18.741 | 35 | −47.03536 |  | 0.0049 |
| VASP | r2scan+rvv10 | 600 | Ti2Cl2 | 18.741 | 198 | −47.07110 | 0.186 | 0.0019 |
| VASP | r2scan+rvv10 (spin) | 500 | Ta1Nb7 | 18.210 | 8 | −232.06902 |  | 0.0450 |
| VASP | r2scan+rvv10 | 600 | Ta1Nb7 | 17.912 | 12 | −232.18706 | −0.018 | 0.0033 |
| VASP | r2scan+rvv10 (spin) | 500 | Ta1Nb7 | 17.912 | 27 | −232.07343 |  | 0.0164 |
| VASP | r2scan+rvv10 | 500 | Ta1Nb7 | 17.912 | 27 | −232.07343 |  | 0.0173 |
| VASP | r2scan+rvv10 | 600 | Ta1Nb7 | 17.912 | 38 | −232.19340 | 0.480 | 0.0089 |
| VASP | r2scan+rvv10 (spin) | 500 | Ta8Nb5 | 18.217 | 13 | −535.27344 |  | 0.1663 |
| VASP | r2scan+rvv10 | 600 | Ta8Nb5 | 17.872 | 20 | −535.59655 | −0.081 | 0.0083 |
| VASP | r2scan+rvv10 (spin) | 500 | Ta8Nb5 | 17.872 | 58 | −535.29537 |  | 0.0832 |
| VASP | r2scan+rvv10 | 500 | Ta8Nb5 | 17.872 | 58 | −535.29537 |  | 0.0831 |
| VASP | r2scan+rvv10 | 600 | Ta8Nb5 | 17.872 | 114 | −535.43539 | 0.071 | 0.0863 |
